# A comparison of methods: Y3Ga5B8O24

The nominal charges in Y3Ga5B8O24 are Y +3, Ga +3, B +3 and O -2.

VASP's OUTCAR for polymorph F1, relaxed in r2SCAN+D3(BJ)
  FREE ENERGIE OF THE ION-ELECTRON SYSTEM (eV)
  ---------------------------------------------------
  free  energy   TOTEN  =      -432.55923537 eV
  energy  without entropy=     -432.55923537  energy(sigma->0) =     -432.55923537
 Edisp (eV)   -3.20328
  in kB      -3.74927    -3.90876    -3.87167    -0.00946    -0.01300     0.03533
  external pressure =       -3.84 kB  Pullay stress =        0.00 kB
 VOLUME and BASIS-vectors are now :
 -----------------------------------------------------------------------------
  energy-cutoff  :      600.00
  volume of cell :      387.63
      direct lattice vectors                 reciprocal lattice vectors
     4.695041926  0.000295438 -0.000157880     0.212990695 -0.001026232 -0.000395296
     0.039325727  8.161775540  0.000340805    -0.000008845  0.122523812 -0.033763776
     0.032205021  2.787566079 10.115661637     0.000003325 -0.000004144  0.098857740
  length of vectors
     4.695041938  8.161870287 10.492767612     0.212993534  0.127090823  0.098857740

VASP's OUTCAR for polymorph F1, relaxed in r2SCAN+D4
  FREE ENERGIE OF THE ION-ELECTRON SYSTEM (eV)
  ---------------------------------------------------
  free  energy   TOTEN  =      -432.69372024 eV
  energy  without entropy=     -432.69372024  energy(sigma->0) =     -432.69372024
  Edisp (eV):   -3.33732
  in kB      -3.97255    -4.11650    -4.09468    -0.01304    -0.01770     0.03798
  external pressure =       -4.06 kB  Pullay stress =        0.00 kB
 VOLUME and BASIS-vectors are now :
 -----------------------------------------------------------------------------
  energy-cutoff  :      600.00
  volume of cell :      387.66
      direct lattice vectors                 reciprocal lattice vectors
     4.694962845  0.000315663 -0.000252334     0.212994279 -0.001027227 -0.000390904
     0.039360227  8.161060596  0.000621998    -0.000010053  0.122535715 -0.033761426
     0.032013197  2.787671175 10.117728945     0.000005313 -0.000007559  0.098838475
  length of vectors
     4.694962863  8.161155535 10.494787965     0.212997115  0.127101674  0.098838476

VASP's OUTCAR for polymorph F1, relaxed in r2SCAN+rVV10
  FREE ENERGIE OF THE ION-ELECTRON SYSTEM (eV)
  ---------------------------------------------------
  free  energy   TOTEN  =      -422.05761705 eV
  energy  without entropy=     -422.05761705  energy(sigma->0) =     -422.05761705
  in kB      -3.61887    -3.68331    -3.92439     0.00109     0.04143    -0.07329
  external pressure =       -3.74 kB  Pullay stress =        0.00 kB
 VOLUME and BASIS-vectors are now :
 -----------------------------------------------------------------------------
  energy-cutoff  :      600.00
  volume of cell :      387.57
      direct lattice vectors                 reciprocal lattice vectors
     4.696790693 -0.000513936 -0.000291147     0.212911201 -0.001036001 -0.000415843
     0.039720007  8.163374466 -0.001041500     0.000011309  0.122493995 -0.033798051
     0.033313151  2.788970574 10.108053966     0.000006134  0.000012592  0.098927517
  length of vectors
     4.696790730  8.163471163 10.485810489     0.212914127  0.127071189  0.098927518

VASP's OUTCAR for polymorph F2, relaxed in r2SCAN+D3(BJ)
  FREE ENERGIE OF THE ION-ELECTRON SYSTEM (eV)
  ---------------------------------------------------
  free  energy   TOTEN  =      -431.96567704 eV
  energy  without entropy=     -431.96567704  energy(sigma->0) =     -431.96567704
 Edisp (eV)   -3.13084
  in kB      -3.79696    -3.74287    -3.74000     0.00000    -0.00000     0.02400
  external pressure =       -3.76 kB  Pullay stress =        0.00 kB
 VOLUME and BASIS-vectors are now :
 -----------------------------------------------------------------------------
  energy-cutoff  :      600.00
  volume of cell :      398.70
      direct lattice vectors                 reciprocal lattice vectors
    -1.890376928  0.000000000  7.234924507     0.000045186 -0.000000000  0.138230249
     5.765496831 -4.779555827 -0.001884675     0.086730203 -0.104612231  0.022661297
     5.765496831  4.779555827 -0.001884675     0.086730203  0.104612231  0.022661297
  length of vectors
     7.477811014  7.488999344  7.488999344     0.138230257  0.137765676  0.137765676

VASP's OUTCAR for polymorph F2, relaxed in r2SCAN+D4
  FREE ENERGIE OF THE ION-ELECTRON SYSTEM (eV)
  ---------------------------------------------------
  free  energy   TOTEN  =      -432.08031775 eV
  energy  without entropy=     -432.08031775  energy(sigma->0) =     -432.08031775
  Edisp (eV):   -3.24563
  in kB      -3.71096    -3.66458    -3.70565     0.00000    -0.00000     0.04265
  external pressure =       -3.69 kB  Pullay stress =        0.00 kB
 VOLUME and BASIS-vectors are now :
 -----------------------------------------------------------------------------
  energy-cutoff  :      600.00
  volume of cell :      398.69
      direct lattice vectors                 reciprocal lattice vectors
    -1.891616574  0.000000000  7.237717882     0.000078329 -0.000000000  0.138185570
     5.763977255 -4.779089709 -0.003267234     0.086758511 -0.104622434  0.022674804
     5.763977255  4.779089709 -0.003267234     0.086758511  0.104622434  0.022674804
  length of vectors
     7.480827053  7.487532498  7.487532498     0.138185592  0.137793468  0.137793468

VASP's OUTCAR for polymorph F2, relaxed in r2SCAN+rVV10
  FREE ENERGIE OF THE ION-ELECTRON SYSTEM (eV)
  ---------------------------------------------------
  free  energy   TOTEN  =      -421.40166804 eV
  energy  without entropy=     -421.40166804  energy(sigma->0) =     -421.40166804
  in kB      -3.59264    -3.63257    -3.73611     0.00000     0.00000    -0.01721
  external pressure =       -3.65 kB  Pullay stress =        0.00 kB
 VOLUME and BASIS-vectors are now :
 -----------------------------------------------------------------------------
  energy-cutoff  :      600.00
  volume of cell :      398.53
      direct lattice vectors                 reciprocal lattice vectors
    -1.892584393 -0.000000000  7.234578070    -0.000128745  0.000000000  0.138191382
     5.758882244 -4.781648968  0.005365218     0.086801249 -0.104566438  0.022707432
     5.758882244  4.781648968  0.005365218     0.086801249  0.104566438  0.022707432
  length of vectors
     7.478034202  7.485246845  7.485246845     0.138191442  0.137783251  0.137783251

VASP's OUTCAR for GaBO3, relaxed in r2SCAN+D3(BJ)
  FREE ENERGIE OF THE ION-ELECTRON SYSTEM (eV)
  ---------------------------------------------------
  free  energy   TOTEN  =       -97.83348982 eV
  energy  without entropy=      -97.83348982  energy(sigma->0) =      -97.83348982
 Edisp (eV)   -0.81711
  in kB      -5.60843    -5.60843    -5.72093     0.00000     0.00000     0.00000
  external pressure =       -5.65 kB  Pullay stress =        0.00 kB
 VOLUME and BASIS-vectors are now :
 -----------------------------------------------------------------------------
  energy-cutoff  :      600.00
  volume of cell :       85.49
      direct lattice vectors                 reciprocal lattice vectors
    -4.571272148  0.000000000  0.000000000    -0.218757485 -0.126299693  0.141123425
     2.285636074 -3.958837808  0.000000000    -0.000000000 -0.252599386  0.070561713
     2.285636074  1.319612603  4.723997207     0.000000000  0.000000000  0.211685138
  length of vectors
     4.571272148  4.571272148  5.411253024     0.289348010  0.262269718  0.211685138

VASP's OUTCAR for GaBO3, relaxed in r2SCAN+D4
  FREE ENERGIE OF THE ION-ELECTRON SYSTEM (eV)
  ---------------------------------------------------
  free  energy   TOTEN  =       -97.96329411 eV
  energy  without entropy=      -97.96329411  energy(sigma->0) =      -97.96329411
  Edisp (eV):   -0.94838
  in kB      -5.72995    -5.72995    -5.65462     0.00000    -0.00000    -0.00000
  external pressure =       -5.70 kB  Pullay stress =        0.00 kB
 VOLUME and BASIS-vectors are now :
 -----------------------------------------------------------------------------
  energy-cutoff  :      600.00
  volume of cell :       85.34
      direct lattice vectors                 reciprocal lattice vectors
    -2.284121393  3.956214303  0.000000000    -0.218902551  0.126383447  0.070590023
     2.284121393  3.956214303  0.000000000     0.218902551  0.126383447 -0.141180045
    -2.284121393 -1.318738101 -4.722102652    -0.000000000  0.000000000 -0.211770068
  length of vectors
     4.568242786  4.568242786  5.408746081     0.262438667  0.289521861  0.211770068

VASP's OUTCAR for GaBO3, relaxed in r2SCAN+rVV10
  FREE ENERGIE OF THE ION-ELECTRON SYSTEM (eV)
  ---------------------------------------------------
  free  energy   TOTEN  =       -95.09092903 eV
  energy  without entropy=      -95.09092903  energy(sigma->0) =      -95.09092903
  in kB      -4.77664    -4.77664    -5.43309     0.00000     0.00000    -0.00000
  external pressure =       -5.00 kB  Pullay stress =        0.00 kB
 VOLUME and BASIS-vectors are now :
 -----------------------------------------------------------------------------
  energy-cutoff  :      600.00
  volume of cell :       85.35
      direct lattice vectors                 reciprocal lattice vectors
    -2.284881928  3.957531589 -0.000000000    -0.218829688  0.126341379  0.070627227
     2.284881928  3.957531589 -0.000000000     0.218829688  0.126341379 -0.141254454
    -2.284881928 -1.319177196 -4.719615202     0.000000000 -0.000000000 -0.211881680
  length of vectors
     4.569763857  4.569763857  5.407003010     0.262367646  0.289484710  0.211881680

VASP's OUTCAR for YBO3, relaxed in r2SCAN+D3(BJ)
  FREE ENERGIE OF THE ION-ELECTRON SYSTEM (eV)
  ---------------------------------------------------
  free  energy   TOTEN  =      -377.93335880 eV
  energy  without entropy=     -377.93335880  energy(sigma->0) =     -377.93335880
 Edisp (eV)   -2.57892
  in kB      -1.83309    -1.82507    -1.86562    -0.00000     0.00000     0.01501
  external pressure =       -1.84 kB  Pullay stress =        0.00 kB
 VOLUME and BASIS-vectors are now :
 -----------------------------------------------------------------------------
  energy-cutoff  :      600.00
  volume of cell :      324.79
      direct lattice vectors                 reciprocal lattice vectors
     5.647732791 -3.266432735 -0.000338734     0.088533332 -0.153072186  0.037199810
     5.647732791  3.266432735 -0.000338734     0.088533332  0.153072186  0.037199810
    -3.698831382 -0.000000000  8.802998257     0.000006813  0.000000000  0.113600523
  length of vectors
     6.524298323  6.524298323  9.548514644     0.180701607  0.180701607  0.113600523

VASP's OUTCAR for YBO3, relaxed in r2SCAN+D4
  FREE ENERGIE OF THE ION-ELECTRON SYSTEM (eV)
  ---------------------------------------------------
  free  energy   TOTEN  =      -377.51844414 eV
  energy  without entropy=     -377.51844414  energy(sigma->0) =     -377.51844414
  Edisp (eV):   -2.16093
  in kB      -1.85322    -1.85290    -1.87659     0.00000     0.00000     0.02188
  external pressure =       -1.86 kB  Pullay stress =        0.00 kB
 VOLUME and BASIS-vectors are now :
 -----------------------------------------------------------------------------
  energy-cutoff  :      600.00
  volume of cell :      325.20
      direct lattice vectors                 reciprocal lattice vectors
     5.651411886 -3.268551725 -0.000430633     0.088476301 -0.152972950  0.037202292
     5.651411886  3.268551725 -0.000430633     0.088476301  0.152972950  0.037202292
    -3.701383831 -0.000000000  8.802811133     0.000008657  0.000000000  0.113603714
  length of vectors
     6.528544009  6.528544009  9.549331186     0.180590116  0.180590116  0.113603715

VASP's OUTCAR for YBO3, relaxed in r2SCAN+rVV10
  FREE ENERGIE OF THE ION-ELECTRON SYSTEM (eV)
  ---------------------------------------------------
  free  energy   TOTEN  =      -370.65289246 eV
  energy  without entropy=     -370.65289246  energy(sigma->0) =     -370.65289246
  in kB      -1.78979    -1.82973    -2.08603     0.00000     0.00000     0.02518
  external pressure =       -1.90 kB  Pullay stress =        0.00 kB
 VOLUME and BASIS-vectors are now :
 -----------------------------------------------------------------------------
  energy-cutoff  :      600.00
  volume of cell :      325.06
      direct lattice vectors                 reciprocal lattice vectors
     5.648822494 -3.267214204  0.000847361     0.088508443 -0.153035574  0.037192681
     5.648822494  3.267214204  0.000847361     0.088508443  0.153035574  0.037192681
    -3.700336789 -0.000000000  8.805793016    -0.000017034  0.000000000  0.113554448
  length of vectors
     6.525632915  6.525632915  9.551674356     0.180656931  0.180656931  0.113554450

VASP's OUTCAR for YGa3B4O12, relaxed in r2SCAN+D3(BJ)
  FREE ENERGIE OF THE ION-ELECTRON SYSTEM (eV)
  ---------------------------------------------------
  free  energy   TOTEN  =      -209.57321422 eV
  energy  without entropy=     -209.57321422  energy(sigma->0) =     -209.57321422
 Edisp (eV)   -1.57674
  in kB      -4.22980    -4.22980    -4.32318    -0.00000    -0.00000     0.00000
  external pressure =       -4.26 kB  Pullay stress =        0.00 kB
 VOLUME and BASIS-vectors are now :
 -----------------------------------------------------------------------------
  energy-cutoff  :      600.00
  volume of cell :      190.80
      direct lattice vectors                 reciprocal lattice vectors
     4.720499709  2.725381778  2.471759412     0.105920989  0.061153512  0.134856706
    -4.720499709  2.725381778  2.471759412    -0.105920989  0.061153512  0.134856706
     0.000000000 -5.450763556  2.471759412    -0.000000000 -0.122307024  0.134856706
  length of vectors
     5.985016118  5.985016118  5.985016118     0.182058615  0.182058615  0.182058615

VASP's OUTCAR for YGa3B4O12, relaxed in r2SCAN+D4
  FREE ENERGIE OF THE ION-ELECTRON SYSTEM (eV)
  ---------------------------------------------------
  free  energy   TOTEN  =      -209.69742612 eV
  energy  without entropy=     -209.69742612  energy(sigma->0) =     -209.69742612
  Edisp (eV):   -1.70065
  in kB      -4.22774    -4.22774    -4.33904    -0.00000     0.00000     0.00000
  external pressure =       -4.26 kB  Pullay stress =        0.00 kB
 VOLUME and BASIS-vectors are now :
 -----------------------------------------------------------------------------
  energy-cutoff  :      600.00
  volume of cell :      190.83
      direct lattice vectors                 reciprocal lattice vectors
     4.720478800  2.725369706  2.472254683     0.105921459  0.061153783  0.134829690
    -4.720478800  2.725369706  2.472254683    -0.105921459  0.061153783  0.134829690
     0.000000000 -5.450739412  2.472254683     0.000000000 -0.122307565  0.134829690
  length of vectors
     5.985198690  5.985198690  5.985198690     0.182038968  0.182038968  0.182038968

VASP's OUTCAR for YGa3B4O12, relaxed in r2SCAN+rVV10
  FREE ENERGIE OF THE ION-ELECTRON SYSTEM (eV)
  ---------------------------------------------------
  free  energy   TOTEN  =      -204.21562437 eV
  energy  without entropy=     -204.21562437  energy(sigma->0) =     -204.21562437
  in kB      -4.43204    -4.43204    -4.27145    -0.00000     0.00000     0.00000
  external pressure =       -4.38 kB  Pullay stress =        0.00 kB
 VOLUME and BASIS-vectors are now :
 -----------------------------------------------------------------------------
  energy-cutoff  :      600.00
  volume of cell :      190.80
      direct lattice vectors                 reciprocal lattice vectors
     4.722802983  2.726711574  2.469333072     0.105869333  0.061123688  0.134989215
    -4.722802983  2.726711574  2.469333072    -0.105869333  0.061123688  0.134989215
    -0.000000000 -5.453423147  2.469333072     0.000000000 -0.122247375  0.134989215
  length of vectors
     5.986437158  5.986437158  5.986437158     0.182116746  0.182116746  0.182116746
